# Thermodynamic integration for S1: LuTa3SeBr22

Its self-consistent runs, the preliminary ones and those for corrections included. Energies and band edges depend on the cutoff and k-points, and different programs and functionals share no zero
| Program | Functional | Cutoff (eV) | Cell | Å³/atom | k-points | Energy (eV) | Pressure (GPa) | Largest force (eV/Å) |
| --- | --- | --- | --- | --- | --- | --- | --- | --- |
| VASP | r2scan+rvv10 | 600 | Lu1Ta3Se1Br22 | 31.283 | 10 | −518.91190 | −0.022 | 0.0386 |
| VASP | r2scan+rvv10 | 600 | Lu2Ta6Se2Br44 | 42.185 | 3 | −1028.40440 | −0.306 | 2.3031 |
| VASP | r2scan+rvv10 | 600 | Lu1Ta3Se1Br22 | 37.942 | 5 | −514.79481 | 0.965 | 3.0071 |
| VASP | r2scan+rvv10 | 600 | Lu2Ta6Se2Br44 | 44.153 | 3 | −1022.11745 | −0.468 | 3.4302 |
| VASP | r2scan+rvv10 | 600 | Lu1Ta3Se1Br22 | 31.415 | 5 | −518.14498 | 0.198 | 1.3158 |
| VASP | r2scan+rvv10 | 600 | Lu2Ta6Se2Br44 | 48.393 | 3 | −1021.07351 | −0.078 | 3.9628 |
| VASP | r2scan+rvv10 | 600 | Lu1Ta3Se1Br22 | 42.435 | 5 | −512.96320 | −0.003 | 2.3269 |
| VASP | r2scan+rvv10 | 600 | Lu2Ta6Se2Br44 | 34.717 | 3 | −1032.67050 | −0.447 | 3.8023 |
| VASP | r2scan+rvv10 | 600 | Lu1Ta3Se1Br22 | 32.233 | 5 | −516.87511 | 0.493 | 2.0995 |
| VASP | r2scan+rvv10 | 600 | Lu2Ta6Se2Br44 | 42.940 | 3 | −1024.39710 | −0.106 | 2.6937 |
| VASP | r2scan+rvv10 | 600 | Lu1Ta3Se1Br22 | 34.944 | 5 | −516.98410 | −1.003 | 1.4756 |
| VASP | r2scan+rvv10 | 600 | Lu2Ta6Se2Br44 | 32.742 | 3 | −1035.85546 | −0.300 | 1.5637 |
| VASP | r2scan+rvv10 | 600 | Lu1Ta3Se1Br22 | 32.300 | 5 | −517.66736 | 0.220 | 1.8244 |
| VASP | r2scan+rvv10 | 600 | Lu2Ta6Se2Br44 | 48.683 | 3 | −1020.76690 | −0.321 | 4.4001 |
